# Thermoelectric transport: Li4Fe2SnBr14, polymorph S20

The nominal charges in Li4Fe2SnBr14 are Li +1, Fe +3, Sn +4 and Br -1.

Seebeck coefficient from the bands alone at 300 K, by net doping, for S20 with a gap of 1.86 eV, in μV/K (VASP, r²SCAN+U without spin–orbit coupling; BoltzTraP2; ± is the largest change with a tenth of the k-points left out)
| State | Carriers | 10¹⁸ per cm³ | 10¹⁹ | 10²⁰ | 10¹⁹, with the rate following the density of states |
| --- | --- | --- | --- | --- | --- |
| S20 | holes (too heavy for band transport) | +631 | +433 | +239 | +373 |
| S20 | electrons (too heavy for band transport) | −738 | −540 | −341 | −565 |

Spins
U − J is 2.2 eV on Fe d, as fixed by matching HSE06's moment in this compound. The moments were started opposed, as in the lowest of the calculated orders, and the cell ended with 0.0 μB. That state is kept at every temperature.

No power factor or zT
Neither is given for holes and electrons, since their scattering wasn't calculated.
